# More states and competing phases in DFT: Sr3Sn2Mo7O28

DFT here is VASP in r²SCAN+rVV10.

Mo8O23, as DFT relaxed it:
P2/c; a 13.445, b 3.980, c 16.958, α 90.0, β 106.4, γ 90.0
Mo 4g 0.054 0.586 0.598
Mo 4g 0.184 0.416 0.921
Mo 4g 0.315 0.576 0.755
Mo 4g 0.435 0.427 0.583
O 4g 0.240 0.488 0.837
O 4g 0.301 0.504 0.505
O 4g 0.372 0.503 0.670
O 4g 0.436 0.505 0.836
O 4g 0.434 0.995 0.584
O 2b 0.500 0.500 0.500
O 4g 0.175 0.489 0.173
O 4g 0.090 0.501 0.496
O 4g 0.043 0.492 0.347
O 4g 0.308 0.993 0.254
O 4g 0.179 0.014 0.423
O 4g 0.052 0.983 0.093
Mo has 5 O at 1.72–2.16 Å, not counting any longer bonds.

The relaxation of Mo8O23 on the coarser k-mesh, printed by the script:
step   energy/eV  volume/Å³  force/(eV/Å)  pressure/GPa  cycles
   1  -822.40747    892.844        0.4155        -1.465       9
   2    -822.524    880.958        0.4443        -0.362      11
   3  -822.64408    869.249        0.6616         0.622      11
   4   -821.9887    873.752        1.5661        -1.133      11
   5  -822.71563    872.086        0.0871        -0.143      11
   6   -822.7202    870.639        0.0325         0.002      13

VASP's OSZICAR for Mo8O23, on the final 8×3×2 k-mesh:
       N       E                     dE             d eps       ncg     rms          rms(c)
DAV:   1    -0.824685348038E+03   -0.82469E+03   -0.15476E+01 19230   0.178E+01    0.899E+00
DAV:   2    -0.823089155626E+03    0.15962E+01   -0.72757E+00 21020   0.161E+01    0.584E+00
DAV:   3    -0.822729499235E+03    0.35966E+00   -0.92356E-01 19570   0.551E+00    0.155E+00
DAV:   4    -0.822734591003E+03   -0.50918E-02   -0.18243E-01 19600   0.160E+00    0.686E-01
DAV:   5    -0.822733828530E+03    0.76247E-03   -0.20172E-02 20160   0.846E-01    0.335E-01
DAV:   6    -0.822733778126E+03    0.50404E-04   -0.29894E-03 20450   0.305E-01    0.191E-01
DAV:   7    -0.822733744258E+03    0.33868E-04   -0.97918E-04 19320   0.143E-01    0.849E-02
DAV:   8    -0.822733730496E+03    0.13762E-04   -0.20210E-04 18410   0.722E-02    0.300E-02
DAV:   9    -0.822733729100E+03    0.13963E-05   -0.19182E-05  8910   0.307E-02
   1 F= -.82273373E+03 E0= -.82270881E+03  d E =-.498301E-01

Mo4O11, as DFT relaxed it:
P21/c; a 6.647, b 5.411, c 24.493, α 90.0, β 94.4, γ 90.0
Mo 4e 0.316 0.706 0.542
Mo 4e 0.667 0.722 0.780
Mo 4e 0.007 0.219 0.837
Mo 4e 0.344 0.730 0.899
O 4e 0.778 0.514 0.619
O 4e 0.133 0.057 0.182
O 4e 0.831 0.723 0.719
O 4e 0.499 0.929 0.562
O 4e 0.877 0.273 0.413
O 4e 0.573 0.591 0.450
O 4e 0.836 0.015 0.628
O 4e 0.211 0.739 0.974
O 4e 0.480 0.001 0.246
O 4e 0.823 0.438 0.809
O 4e 0.487 0.221 0.654
Mo has 4 or 6 O at 1.75–2.13 Å, not counting any longer bonds.

The relaxation of Mo4O11 on the coarser k-mesh, printed by the script:
step   energy/eV  volume/Å³  force/(eV/Å)  pressure/GPa  cycles
   1  -807.37933    915.894        0.3898        -1.421      10
   2  -807.64882     896.49        0.2136        -0.579      14
   3  -807.68813    887.756        0.2733         -0.62      14
   4  -807.71613    880.361        0.2726        -0.244      12
   5  -807.70841    876.691        0.2262         0.646      12
   6  -807.73307     878.01        0.1295         -0.46      12
   7  -807.70911    879.343        0.2009         0.894      12
   8     -807.74    879.341        0.0437         0.045      11
   9  -807.73951    878.286        0.0439         0.129      12
  10  -807.74118    878.322        0.0188         0.007      13

VASP's OSZICAR for Mo4O11, on the final 6×5×2 k-mesh:
       N       E                     dE             d eps       ncg     rms          rms(c)
DAV:   1    -0.810832282205E+03   -0.81083E+03   -0.17531E+01 23955   0.208E+01    0.972E+00
DAV:   2    -0.809967782873E+03    0.86450E+00   -0.10681E+01 24945   0.199E+01    0.936E+00
DAV:   3    -0.807719093698E+03    0.22487E+01   -0.40024E+00 23685   0.976E+00    0.193E+00
DAV:   4    -0.807849574128E+03   -0.13048E+00   -0.49735E-01 22785   0.242E+00    0.998E-01
DAV:   5    -0.807846858023E+03    0.27161E-02   -0.68094E-02 24690   0.108E+00    0.525E-01
DAV:   6    -0.807847616126E+03   -0.75810E-03   -0.12188E-02 22935   0.578E-01    0.331E-01
DAV:   7    -0.807847294201E+03    0.32192E-03   -0.23804E-03 23760   0.254E-01    0.135E-01
DAV:   8    -0.807847384942E+03   -0.90741E-04   -0.59652E-04 22980   0.983E-02    0.702E-02
DAV:   9    -0.807847432743E+03   -0.47801E-04   -0.17639E-04 20010   0.566E-02    0.450E-02
DAV:  10    -0.807847452134E+03   -0.19390E-04   -0.33208E-05 12030   0.388E-02    0.261E-02
DAV:  11    -0.807847468322E+03   -0.16188E-04   -0.29905E-05 10890   0.214E-02
   1 F= -.80784747E+03 E0= -.80783404E+03  d E =-.268579E-01

MoO2, as DFT relaxed it:
P21/c; a 5.523, b 4.868, c 5.624, α 90.0, β 120.2, γ 90.0
Mo 4e 0.270 0.992 0.787
O 4e 0.387 0.283 0.624
O 4e 0.110 0.804 0.407
Mo has 6 O at 1.97–2.07 Å; Mo–Mo contacts of 2.47 Å.

The relaxation of MoO2 on the coarser k-mesh, printed by the script:
step   energy/eV  volume/Å³  force/(eV/Å)  pressure/GPa  cycles
   1   -178.6824    131.934        0.0769        -2.393       9
   2  -178.69936    130.553        0.1583         0.565      10
   3  -178.70192    130.712        0.0309         0.083      11
   4  -178.70235    130.748        0.0129         -0.06      12

VASP's OSZICAR for MoO2, on the final 7×7×7 k-mesh:
       N       E                     dE             d eps       ncg     rms          rms(c)
DAV:   1    -0.178850016083E+03   -0.17885E+03   -0.28368E+00 20048   0.161E+01    0.272E+00
DAV:   2    -0.178714633228E+03    0.13538E+00   -0.51936E-01 22416   0.895E+00    0.118E+00
DAV:   3    -0.178709780133E+03    0.48531E-02   -0.45938E-02 21953   0.237E+00    0.571E-01
DAV:   4    -0.178710938056E+03   -0.11579E-02   -0.78160E-03 21136   0.696E-01    0.165E-01
DAV:   5    -0.178710784802E+03    0.15325E-03   -0.98470E-04 22620   0.305E-01    0.459E-02
DAV:   6    -0.178710809338E+03   -0.24535E-04   -0.14535E-04 19640   0.976E-02    0.243E-02
DAV:   7    -0.178710810447E+03   -0.11091E-05   -0.58227E-06 11873   0.232E-02
   1 F= -.17871081E+03 E0= -.17870617E+03  d E =-.928135E-02
